# A shear to the peak of the stress for F1-1: K3RbV8Ag3AuO24

Its self-consistent runs, the preliminary ones and those for corrections included. Energies and band edges depend on the cutoff and k-points, and different programs and functionals share no zero. A gap that is reported also takes in k-points off these meshes
| Program | Functional | Cutoff (eV) | Cell | Å³/atom | k-points | Energy (eV) | Band edges on its mesh (eV) | Pressure (GPa) | Largest force (eV/Å) |
| --- | --- | --- | --- | --- | --- | --- | --- | --- | --- |
| Our DFT code | r2scan+rvv10 | 500 | Rb1K3Ag3Au1V8O24 | 14.834 | 7 | −80862.48942 | 5.9880 7.9935 | −0.000 | 0.0032 |
| Our DFT code | r2scan+rvv10 | 500 | Rb1K3Ag3Au1V8O24 | 14.834 | 23 | −80862.48934 | 5.9899 7.9935 | 0.000 | 0.0032 |
| Our DFT code | r2scan+rvv10 | 500 | Rb1K3Ag3Au1V8O24 | 14.834 | 18 | −80862.48514 | 5.9906 7.9935 | −0.001 | 0.0007 |
| Our DFT code | r2scan+rvv10 | 500 | Rb1K3Ag3Au1V8O24 | 14.982 | 18 | −80862.46818 | 5.8661 7.8917 | −0.483 | 0.0016 |
| Our DFT code | r2scan+rvv10 | 500 | Rb1K3Ag3Au1V8O24 | 14.982 | 18 | −80862.47300 | 5.8360 7.8628 | −0.438 | 0.0012 |
| Our DFT code | r2scan+rvv10 | 500 | Rb1K3Ag3Au1V8O24 | 14.982 | 18 | −80862.47522 | 5.8323 7.8712 | −0.376 | 0.0017 |
| Our DFT code | r2scan+rvv10 | 500 | Rb1K3Ag3Au1V8O24 | 14.834 | 18 | −80862.48246 | 6.0081 7.9885 | −0.021 | 0.0016 |
| Our DFT code | r2scan+rvv10 | 500 | Rb1K3Ag3Au1V8O24 | 14.834 | 18 | −80862.48196 | 5.9903 7.9935 | 0.001 | 0.0017 |
| Our DFT code | r2scan+rvv10 | 500 | Rb1K3Ag3Au1V8O24 | 14.834 | 18 | −80862.48522 | 5.9895 7.9938 | −0.001 | 0.0007 |
| Our DFT code | r2scan+rvv10 | 500 | Rb1K3Ag3Au1V8O24 | 14.833 | 18 | −80862.42325 | 5.9898 7.9947 | −0.014 | 0.0010 |
| Our DFT code | r2scan+rvv10 | 500 | Rb1K3Ag3Au1V8O24 | 14.827 | 18 | −80862.42328 | 5.9948 7.9997 | 0.001 | 0.0010 |
| Our DFT code | r2scan+rvv10 | 500 | Rb1K3Ag3Au1V8O24 | 14.819 | 18 | −80862.22153 | 5.9812 8.0050 | −0.023 | 0.0019 |
| Our DFT code | r2scan+rvv10 | 500 | Rb1K3Ag3Au1V8O24 | 14.812 | 18 | −80862.22154 | 5.9876 8.0122 | 0.002 | 0.0023 |
| Our DFT code | r2scan+rvv10 | 500 | Rb1K3Ag3Au1V8O24 | 14.797 | 18 | −80861.87501 | 5.9613 8.0156 | −0.017 | 0.0012 |
| Our DFT code | r2scan+rvv10 | 500 | Rb1K3Ag3Au1V8O24 | 14.794 | 18 | −80861.87413 | 5.9625 8.0160 | 0.005 | 0.0011 |
| Our DFT code | r2scan+rvv10 | 500 | Rb1K3Ag3Au1V8O24 | 14.777 | 18 | −80861.38671 | 5.9044 7.9763 | −0.108 | 0.0016 |
| Our DFT code | r2scan+rvv10 | 500 | Rb1K3Ag3Au1V8O24 | 14.762 | 18 | −80861.38470 | 5.8973 7.9485 | −0.111 | 0.0011 |
| Our DFT code | r2scan+rvv10 | 500 | Rb1K3Ag3Au1V8O24 | 14.700 | 18 | −80861.37626 | 5.9326 7.9381 | −0.025 | 0.0027 |
| Our DFT code | r2scan+rvv10 | 500 | Rb1K3Ag3Au1V8O24 | 14.694 | 18 | −80861.37722 | 5.9389 7.9457 | −0.020 | 0.0017 |
| Our DFT code | r2scan+rvv10 | 500 | Rb1K3Ag3Au1V8O24 | 14.592 | 18 | −80860.91017 | 5.9877 7.8776 | −0.211 | 0.0011 |
| Our DFT code | r2scan+rvv10 | 500 | Rb1K3Ag3Au1V8O24 | 14.410 | 18 | −80860.88896 | 6.0779 7.9762 | 0.418 | 0.0014 |
| Our DFT code | r2scan+rvv10 | 500 | Rb1K3Ag3Au1V8O24 | 14.530 | 18 | −80860.91793 | 5.9832 7.8879 | −0.008 | 0.0012 |
| Our DFT code | r2scan+rvv10 | 500 | Rb1K3Ag3Au1V8O24 | 14.528 | 18 | −80860.92264 | 5.9882 7.8919 | −0.026 | 0.0029 |
| Our DFT code | r2scan+rvv10 | 500 | Rb1K3Ag3Au1V8O24 | 14.513 | 18 | −80860.94089 | 6.0285 7.9183 | 0.029 | 0.0016 |
| Our DFT code | r2scan+rvv10 | 500 | Rb1K3Ag3Au1V8O24 | 14.507 | 18 | −80860.95363 | 6.0856 7.9451 | 0.147 | 0.0007 |
| Our DFT code | r2scan+rvv10 | 500 | Rb1K3Ag3Au1V8O24 | 14.541 | 18 | −80860.96437 | 6.1110 7.9451 | 0.140 | 0.0023 |
| Our DFT code | r2scan+rvv10 | 500 | Rb1K3Ag3Au1V8O24 | 14.576 | 18 | −80860.96577 | 6.0694 7.9156 | 0.047 | 0.0013 |
| Our DFT code | r2scan+rvv10 | 500 | Rb1K3Ag3Au1V8O24 | 14.610 | 18 | −80860.96573 | 6.0371 7.8930 | −0.014 | 0.0007 |
| Our DFT code | r2scan+rvv10 | 500 | Rb1K3Ag3Au1V8O24 | 14.601 | 18 | −80860.96545 | 6.0437 7.8978 | −0.004 | 0.0015 |
| Our DFT code | r2scan+rvv10 | 500 | Rb1K3Ag3Au1V8O24 | 14.744 | 18 | −80861.63434 | 5.9766 8.0256 | 0.153 | 0.0010 |
| Our DFT code | r2scan+rvv10 | 500 | Rb1K3Ag3Au1V8O24 | 14.782 | 18 | −80861.64313 | 5.9436 8.0073 | 0.022 | 0.0022 |
| Our DFT code | r2scan+rvv10 | 500 | Rb1K3Ag3Au1V8O24 | 14.789 | 18 | −80861.64418 | 5.9383 8.0038 | 0.002 | 0.0024 |
| Our DFT code | r2scan+rvv10 | 500 | Rb1K3Ag3Au1V8O24 | 14.648 | 18 | −80861.13754 | 5.9798 7.9141 | −0.403 | 0.0018 |
| Our DFT code | r2scan+rvv10 | 500 | Rb1K3Ag3Au1V8O24 | 14.391 | 18 | −80861.10959 | 6.1659 8.0442 | 0.480 | 0.0012 |
| Our DFT code | r2scan+rvv10 | 500 | Rb1K3Ag3Au1V8O24 | 14.533 | 18 | −80861.14085 | 6.0549 7.9509 | −0.044 | 0.0010 |
| Our DFT code | r2scan+rvv10 | 500 | Rb1K3Ag3Au1V8O24 | 14.520 | 18 | −80861.13985 | 6.0640 7.9577 | 0.019 | 0.0008 |
| Our DFT code | r2scan+rvv10 | 500 | Rb1K3Ag3Au1V8O24 | 14.514 | 18 | −80861.13948 | 6.0635 7.9622 | 0.084 | 0.0012 |
| Our DFT code | r2scan+rvv10 | 500 | Rb1K3Ag3Au1V8O24 | 14.528 | 18 | −80861.14131 | 6.0785 7.9591 | 0.150 | 0.0010 |
| Our DFT code | r2scan+rvv10 | 500 | Rb1K3Ag3Au1V8O24 | 14.554 | 18 | −80861.14384 | 6.1024 7.9569 | 0.227 | 0.0017 |
| Our DFT code | r2scan+rvv10 | 500 | Rb1K3Ag3Au1V8O24 | 14.621 | 18 | −80861.14687 | 6.0561 7.9165 | 0.148 | 0.0012 |
| Our DFT code | r2scan+rvv10 | 500 | Rb1K3Ag3Au1V8O24 | 14.657 | 18 | −80861.15216 | 6.0043 7.8856 | −0.033 | 0.0019 |
| Our DFT code | r2scan+rvv10 | 500 | Rb1K3Ag3Au1V8O24 | 14.653 | 18 | −80861.15253 | 6.0163 7.8937 | 0.003 | 0.0016 |
| Our DFT code | r2scan+rvv10 | 500 | Rb1K3Ag3Au1V8O24 | 14.792 | 18 | −80861.76347 | 5.9512 8.0109 | 0.006 | 0.0018 |
| Our DFT code | r2scan+rvv10 | 500 | Rb1K3Ag3Au1V8O24 | 14.741 | 18 | −80861.50844 | 5.9536 8.0051 | 0.103 | 0.0026 |
| Our DFT code | r2scan+rvv10 | 500 | Rb1K3Ag3Au1V8O24 | 14.777 | 18 | −80861.51476 | 5.9277 7.9912 | 0.016 | 0.0008 |
| Our DFT code | r2scan+rvv10 | 500 | Rb1K3Ag3Au1V8O24 | 14.782 | 18 | −80861.51590 | 5.9236 7.9891 | −0.003 | 0.0018 |
